# A search under pressure: TaVAu2O6

DFT here is VASP in r²SCAN+rVV10.

P1 at 15 GPa, as DFT relaxed it:
Cc; a 16.762, b 5.361, c 4.821, α 90.0, β 92.0, γ 90.0
Ta 4a 0.033 0.268 0.575
V 4a 0.181 0.813 0.562
Au 4a 0.357 0.117 0.758
Au 4a 0.364 0.384 0.270
O 4a 0.485 0.439 0.344
O 4a 0.105 0.623 0.404
O 4a 0.244 0.386 0.210
O 4a 0.480 0.077 0.757
O 4a 0.121 0.876 0.896
O 4a 0.236 0.893 0.263
Ta has 6 O at 1.89–2.22 Å; V has 4 O at 1.64–1.96 Å; Au has 2 O at 2.03–2.07 Å.
These counts stop at a tight bond cutoff, and leave out longer V–O bonds that the coordinates give.

VASP's OSZICAR for P1 at 15 GPa, and the stress from its OUTCAR, to which the script adds a correction for the finite basis (the Pulay stress):
       N       E                     dE             d eps       ncg     rms          rms(c)
DAV:   1    -0.439364121661E+03   -0.43936E+03   -0.20382E+01 16616   0.423E+01    0.586E+01
DAV:   2    -0.437683305793E+03    0.16808E+01   -0.65844E+00 18024   0.435E+01    0.314E+01
DAV:   3    -0.441675587551E+03   -0.39923E+01   -0.15964E+01 17016   0.811E+01    0.206E+01
DAV:   4    -0.437036942003E+03    0.46386E+01   -0.25639E+00 17376   0.392E+01    0.709E+00
DAV:   5    -0.437104065250E+03   -0.67123E-01   -0.91283E-01 17728   0.867E+00    0.329E+00
DAV:   6    -0.437060207884E+03    0.43857E-01   -0.15728E-01 16208   0.529E+00    0.995E-01
DAV:   7    -0.437060387878E+03   -0.17999E-03   -0.36411E-02 17712   0.156E+00    0.768E-01
DAV:   8    -0.437060675330E+03   -0.28745E-03   -0.38359E-03 18536   0.845E-01    0.228E-01
DAV:   9    -0.437060292416E+03    0.38291E-03   -0.15093E-03 17696   0.557E-01    0.769E-02
DAV:  10    -0.437060304045E+03   -0.11628E-04   -0.43237E-04 17488   0.196E-01    0.533E-02
DAV:  11    -0.437060302568E+03    0.14770E-05   -0.86899E-05 14896   0.117E-01    0.391E-02
DAV:  12    -0.437060303725E+03   -0.11576E-05   -0.81124E-06  7984   0.475E-02
   1 F= -.43706030E+03 E0= -.43706030E+03  d E =-.166039E-14
  in kB     143.37079   144.31269   143.61704     0.00000    -0.00000    -0.58635
  external pressure =      143.77 kB  Pullay stress =        0.00 kB

S346 at 15 GPa, as DFT relaxed it:
P1; a 4.818, b 5.374, c 8.747, α 98.7, β 104.4, γ 90.1
Ta 0.434 0.953 0.322
Ta 0.934 0.419 0.325
V 0.098 0.949 0.620
V 0.601 0.575 0.622
Au 0.078 0.225 0.977
Au 0.069 0.724 0.977
Au 0.572 0.485 0.985
Au 0.576 0.981 0.972
O 0.200 0.238 0.221
O 0.698 0.086 0.217
O 0.682 0.349 0.469
O 0.012 0.188 0.738
O 0.180 0.095 0.467
O 0.206 0.607 0.498
O 0.453 0.892 0.730
O 0.518 0.401 0.745
O 0.120 0.722 0.220
O 0.621 0.604 0.226
O 0.704 0.854 0.498
O 0.955 0.690 0.732
Ta has 6 O at 1.89–2.26 Å; V has 4 O at 1.64–1.96 Å; Au has 2 O at 2.01–2.08 Å.
These counts stop at a tight bond cutoff, and leave out longer V–O bonds that the coordinates give.

VASP's OSZICAR for S346 at 15 GPa, and the stress from its OUTCAR, to which the script adds a correction for the finite basis (the Pulay stress):
       N       E                     dE             d eps       ncg     rms          rms(c)
DAV:   1    -0.456582269126E+03   -0.45658E+03   -0.46302E+01 17880   0.148E+02    0.519E+01
DAV:   2    -0.443453113818E+03    0.13129E+02   -0.28642E+01 17624   0.101E+02    0.477E+01
DAV:   3    -0.441394367168E+03    0.20587E+01   -0.47718E+01 17008   0.154E+02    0.333E+01
DAV:   4    -0.444170192631E+03   -0.27758E+01   -0.88100E+00 17256   0.767E+01    0.350E+01
DAV:   5    -0.437089275251E+03    0.70809E+01   -0.19687E+01 17480   0.583E+01    0.666E+00
DAV:   6    -0.437720340771E+03   -0.63107E+00   -0.34542E+00 17840   0.293E+01    0.872E+00
DAV:   7    -0.437431519452E+03    0.28882E+00   -0.43623E-01 17312   0.759E+00    0.598E+00
DAV:   8    -0.437233185927E+03    0.19833E+00   -0.65744E-02 16888   0.454E+00    0.429E+00
DAV:   9    -0.437164489205E+03    0.68697E-01   -0.53158E-02 17840   0.337E+00    0.350E+00
DAV:  10    -0.437031627254E+03    0.13286E+00   -0.21760E-01 16904   0.866E+00    0.769E-01
DAV:  11    -0.437042005720E+03   -0.10378E-01   -0.46938E-02 17872   0.178E+00    0.793E-01
DAV:  12    -0.437037669187E+03    0.43365E-02   -0.12702E-02 17872   0.166E+00    0.290E-01
DAV:  13    -0.437037861266E+03   -0.19208E-03   -0.37063E-03 17808   0.548E-01    0.785E-02
DAV:  14    -0.437037969768E+03   -0.10850E-03   -0.65575E-04 17656   0.237E-01    0.116E-01
DAV:  15    -0.437037952428E+03    0.17341E-04   -0.73456E-05 14152   0.794E-02    0.929E-02
DAV:  16    -0.437037925921E+03    0.26506E-04   -0.40797E-05 10488   0.102E-01    0.386E-02
DAV:  17    -0.437037926838E+03   -0.91672E-06   -0.52400E-05 13112   0.472E-02
   1 F= -.43703793E+03 E0= -.43703793E+03  d E =-.405827E-43
  in kB     143.09921   144.76597   141.50534     0.05854    -0.22953    -0.92216
  external pressure =      143.12 kB  Pullay stress =        0.00 kB

S233 at 15 GPa, as DFT relaxed it:
P1; a 4.812, b 5.445, c 16.836, α 88.7, β 89.6, γ 90.0
Ta 0.830 0.754 0.072
Ta 0.814 0.226 0.919
Ta 0.811 0.899 0.433
Ta 0.311 0.678 0.919
V 0.314 0.032 0.572
V 0.326 0.146 0.070
V 0.812 0.393 0.570
V 0.307 0.517 0.433
Au 0.653 0.083 0.241
Au 0.118 0.841 0.752
Au 0.620 0.083 0.749
Au 0.151 0.331 0.251
Au 0.651 0.577 0.263
Au 0.129 0.341 0.745
Au 0.628 0.585 0.746
Au 0.154 0.831 0.252
O 0.636 0.060 0.122
O 0.621 0.114 0.627
O 0.994 0.562 0.990
O 0.138 0.799 0.374
O 0.624 0.601 0.382
O 0.130 0.378 0.866
O 0.179 0.824 0.633
O 0.180 0.354 0.125
O 0.669 0.107 0.359
O 0.054 0.897 0.872
O 0.557 0.018 0.870
O 0.172 0.311 0.376
O 0.673 0.550 0.145
O 0.122 0.314 0.625
O 0.677 0.603 0.628
O 0.149 0.863 0.130
O 0.997 0.069 0.007
O 0.484 0.336 0.507
O 0.488 0.823 0.007
O 0.467 0.843 0.498
O 0.986 0.096 0.511
O 0.629 0.534 0.868
O 0.980 0.585 0.496
O 0.494 0.324 0.992
Ta has 5 or 6 O at 1.80–2.15 Å, not counting any longer bonds; V has 3 or 4 O at 1.63–1.94 Å; Au has 2 O at 1.99–2.13 Å.
These counts stop at a tight bond cutoff, and leave out longer Ta–O and V–O bonds that the coordinates give.

VASP's OSZICAR for S233 at 15 GPa, and the stress from its OUTCAR, to which the script adds a correction for the finite basis (the Pulay stress):
       N       E                     dE             d eps       ncg     rms          rms(c)
DAV:   1    -0.884034040325E+03   -0.88403E+03   -0.18219E+01 20328   0.740E+01    0.599E+01
DAV:   2    -0.886042917028E+03   -0.20089E+01   -0.18751E+01 19211   0.833E+01    0.613E+01
DAV:   3    -0.880271731581E+03    0.57712E+01   -0.27732E+01 18296   0.130E+02    0.381E+01
DAV:   4    -0.875968376694E+03    0.43034E+01   -0.52433E+00 20584   0.317E+01    0.876E+00
DAV:   5    -0.875126651753E+03    0.84172E+00   -0.18171E+00 20824   0.167E+01    0.626E+00
DAV:   6    -0.874724427600E+03    0.40222E+00   -0.63997E-01 20696   0.175E+01    0.499E+00
DAV:   7    -0.874678205522E+03    0.46222E-01   -0.47029E-01 20016   0.698E+00    0.247E+00
DAV:   8    -0.874681043925E+03   -0.28384E-02   -0.73412E-02 20352   0.358E+00    0.221E+00
DAV:   9    -0.874678417295E+03    0.26266E-02   -0.21744E-02 19328   0.279E+00    0.193E+00
DAV:  10    -0.874665440605E+03    0.12977E-01   -0.17120E-02 19704   0.217E+00    0.901E-01
DAV:  11    -0.874663682365E+03    0.17582E-02   -0.73335E-03 20000   0.102E+00    0.421E-01
DAV:  12    -0.874662401880E+03    0.12805E-02   -0.34090E-03 20192   0.857E-01    0.207E-01
DAV:  13    -0.874662127377E+03    0.27450E-03   -0.16400E-03 18600   0.467E-01    0.115E-01
DAV:  14    -0.874662190747E+03   -0.63370E-04   -0.51882E-04 18416   0.169E-01    0.923E-02
DAV:  15    -0.874662226815E+03   -0.36068E-04   -0.44449E-05  9968   0.102E-01    0.826E-02
DAV:  16    -0.874662204673E+03    0.22142E-04   -0.16083E-05  8680   0.101E-01    0.317E-02
DAV:  17    -0.874662198644E+03    0.60294E-05   -0.10493E-05  7880   0.645E-02
   1 F= -.87466220E+03 E0= -.87466220E+03  d E =-.733060E-27
  in kB     146.93043   144.94275   141.69599    -0.01040     0.20087     0.40410
  external pressure =      144.52 kB  Pullay stress =        0.00 kB

Au at 15 GPa, as DFT relaxed it:
Fm-3m; a 4.004, b 4.004, c 4.004, α 90.0, β 90.0, γ 90.0
Au 4a 0.000 0.000 0.000
Au has 12 neighbours at 2.83 Å.

VASP's OSZICAR for Au at 15 GPa, and the stress from its OUTCAR, to which the script adds a correction for the finite basis (the Pulay stress):
       N       E                     dE             d eps       ncg     rms          rms(c)
DAV:   1    -0.493865476388E+02   -0.49387E+02   -0.58584E-01  7992   0.126E+01    0.523E+00
DAV:   2    -0.493754748382E+02    0.11073E-01   -0.74667E-03  7856   0.159E+00    0.340E+00
DAV:   3    -0.493748267335E+02    0.64810E-03   -0.31745E-03  7944   0.834E-01    0.539E-01
DAV:   4    -0.493747036350E+02    0.12310E-03   -0.25968E-04  7568   0.436E-01    0.301E-02
DAV:   5    -0.493747127444E+02   -0.91093E-05   -0.13317E-05  6840   0.359E-02    0.212E-02
DAV:   6    -0.493747147326E+02   -0.19883E-05   -0.29098E-07  6080   0.127E-02    0.113E-03
DAV:   7    -0.493747148060E+02   -0.73374E-07   -0.73737E-08  3912   0.280E-03
   1 F= -.49374715E+02 E0= -.49374213E+02  d E =-.100374E-02
  in kB     148.97185   148.97185   148.97185     0.00000     0.00000    -0.00000
  external pressure =      148.97 kB  Pullay stress =        0.00 kB

Au2O3 at 15 GPa, as DFT relaxed it:
Fdd2; a 10.503, b 12.651, c 3.521, α 90.0, β 90.0, γ 90.0
Au 16b 0.369 0.046 0.245
O 8a 0.000 0.000 0.096
O 16b 0.269 0.417 0.864
Au has 4 O at 1.94–2.03 Å.

VASP's OSZICAR for Au2O3 at 15 GPa, and the stress from its OUTCAR, to which the script adds a correction for the finite basis (the Pulay stress):
       N       E                     dE             d eps       ncg     rms          rms(c)
DAV:   1    -0.233389127401E+03   -0.23339E+03   -0.30191E+00 17604   0.205E+01    0.785E+00
DAV:   2    -0.233379045335E+03    0.10082E-01   -0.13028E-01 18940   0.603E+00    0.588E+00
DAV:   3    -0.233386011548E+03   -0.69662E-02   -0.32305E-02 18492   0.362E+00    0.150E+00
DAV:   4    -0.233376181877E+03    0.98297E-02   -0.85535E-03 18516   0.222E+00    0.294E-01
DAV:   5    -0.233376503496E+03   -0.32162E-03   -0.37390E-03 17396   0.403E-01    0.123E-01
DAV:   6    -0.233376453128E+03    0.50368E-04   -0.15731E-04 16516   0.168E-01    0.704E-02
DAV:   7    -0.233376462274E+03   -0.91453E-05   -0.56448E-05 15748   0.721E-02    0.128E-02
DAV:   8    -0.233376462503E+03   -0.22993E-06   -0.35053E-06  7044   0.486E-02
   1 F= -.23337646E+03 E0= -.23337646E+03  d E =-.900288E-17
  in kB     148.69009   148.13065   148.19960     0.00000    -0.00000     0.00000
  external pressure =      148.34 kB  Pullay stress =        0.00 kB

V2O5 at 15 GPa, as DFT relaxed it:
C2/c; a 11.649, b 4.520, c 5.083, α 90.0, β 105.7, γ 90.0
V 8f 0.361 0.735 0.265
O 8f 0.295 0.580 0.867
O 4e 0.000 0.093 0.250
O 8f 0.396 0.930 0.545
V has 4 O at 1.63–1.95 Å.
These counts stop at a tight bond cutoff, and leave out longer V–O bonds that the coordinates give.

VASP's OSZICAR for V2O5 at 15 GPa, and the stress from its OUTCAR, to which the script adds a correction for the finite basis (the Pulay stress):
       N       E                     dE             d eps       ncg     rms          rms(c)
DAV:   1    -0.163649958036E+03   -0.16365E+03   -0.15341E+01 16046   0.107E+02    0.203E+01
DAV:   2    -0.162861250036E+03    0.78871E+00   -0.27076E+01 16364   0.134E+02    0.292E+01
DAV:   3    -0.155791786713E+03    0.70695E+01   -0.92433E+00 15930   0.116E+02    0.545E+00
DAV:   4    -0.155451427010E+03    0.34036E+00   -0.15446E+00 14884   0.124E+01    0.365E+00
DAV:   5    -0.155256750444E+03    0.19468E+00   -0.15683E-01 16172   0.104E+01    0.769E-01
DAV:   6    -0.155263481310E+03   -0.67309E-02   -0.30415E-02 16484   0.255E+00    0.838E-01
DAV:   7    -0.155254589025E+03    0.88923E-02   -0.17747E-02 16364   0.350E+00    0.459E-01
DAV:   8    -0.155254868251E+03   -0.27923E-03   -0.45048E-03 16140   0.898E-01    0.350E-01
DAV:   9    -0.155255258923E+03   -0.39067E-03   -0.17797E-03 16356   0.109E+00    0.229E-01
DAV:  10    -0.155254515435E+03    0.74349E-03   -0.10165E-03 16404   0.865E-01    0.430E-02
DAV:  11    -0.155254583453E+03   -0.68018E-04   -0.19923E-04 16108   0.168E-01    0.604E-02
DAV:  12    -0.155254570929E+03    0.12524E-04   -0.53432E-06  7852   0.843E-02    0.389E-02
DAV:  13    -0.155254564651E+03    0.62776E-05   -0.69109E-05 15172   0.134E-01    0.959E-03
DAV:  14    -0.155254564181E+03    0.47002E-06   -0.33253E-06  7068   0.336E-02
   1 F= -.15525456E+03 E0= -.15525456E+03  d E =-.526378E-66
  in kB     136.92416   136.23103   138.20440    -0.00000     0.00000    -0.05188
  external pressure =      137.12 kB  Pullay stress =        0.00 kB

Ta2O5 at 15 GPa, as DFT relaxed it:
C2/c; a 12.536, b 4.723, c 5.350, α 90.0, β 107.7, γ 90.0
Ta 8f 0.136 0.242 0.244
O 8f 0.294 0.417 0.371
O 4e 0.000 0.932 0.750
O 8f 0.398 0.932 0.568
Ta has 6 O at 1.83–2.11 Å.

VASP's OSZICAR for Ta2O5 at 15 GPa, and the stress from its OUTCAR, to which the script adds a correction for the finite basis (the Pulay stress):
       N       E                     dE             d eps       ncg     rms          rms(c)
DAV:   1    -0.303830898753E+03   -0.30383E+03   -0.48157E+00 10180   0.172E+01    0.825E+01
DAV:   2    -0.303763013194E+03    0.67886E-01   -0.27933E-01 11636   0.480E+00    0.510E+01
DAV:   3    -0.303766881297E+03   -0.38681E-02   -0.35658E-02 11860   0.208E+00    0.292E+00
DAV:   4    -0.303765492390E+03    0.13889E-02   -0.41737E-03 12556   0.683E-01    0.705E-01
DAV:   5    -0.303765577495E+03   -0.85105E-04   -0.10230E-03 11076   0.196E-01    0.749E-01
DAV:   6    -0.303765533130E+03    0.44365E-04   -0.12724E-04 10828   0.155E-01    0.136E-01
DAV:   7    -0.303765535537E+03   -0.24071E-05   -0.22117E-05  7644   0.336E-02
   1 F= -.30376554E+03 E0= -.30376554E+03  d E =-.194552E-27
  in kB     147.22138   147.32133   147.01715    -0.00000     0.00000    -0.01777
  external pressure =      147.19 kB  Pullay stress =        0.00 kB
